# A search for the full decomposition for F3-1: K2AgPb3AuO6

Its self-consistent runs, the preliminary ones and those for corrections included. Energies and band edges depend on the cutoff and k-points, and different programs and functionals share no zero
| Program | Functional | Cutoff (eV) | Cell | Å³/atom | k-points | Energy (eV) | Pressure (GPa) | Largest force (eV/Å) |
| --- | --- | --- | --- | --- | --- | --- | --- | --- |
| VASP | r2scan+rvv10 (spin) | 500 | Ag1Au1 | 17.604 | 24 | −68.32530 |  | 0.0000 |
| VASP | r2scan+rvv10 | 600 | Ag1Au1 | 17.096 | 60 | −68.33997 | −0.061 | 0.0000 |
| VASP | r2scan+rvv10 (spin) | 500 | Ag1Au1 | 17.096 | 120 | −68.32110 |  | 0.0000 |
| VASP | r2scan+rvv10 | 500 | Ag1Au1 | 17.096 | 120 | −68.32110 |  | 0.0000 |
| VASP | r2scan+rvv10 | 600 | Ag1Au1 | 17.096 | 275 | −68.34628 | −0.111 | 0.0000 |
| VASP | r2scan+rvv10 (spin) | 500 | Pb2O2 | 21.230 | 15 | −127.69111 |  | 0.1246 |
| VASP | r2scan+rvv10 | 600 | Pb2O2 | 19.862 | 9 | −127.71699 | 0.053 | 0.0000 |
| VASP | r2scan+rvv10 | 600 | Pb2O2 | 19.862 | 39 | −127.71954 | 0.024 | 0.0107 |
| VASP | r2scan+rvv10 (spin) | 500 | K8Pb12O28 | 15.917 | 5 | −955.35296 |  | 0.1597 |
| VASP | r2scan+rvv10 | 600 | K8Pb12O28 | 15.473 | 4 | −955.46582 | 0.044 | 0.0145 |
| VASP | r2scan+rvv10 | 600 | K8Pb12O28 | 15.473 | 12 | −955.48476 | 0.047 | 0.0145 |
| VASP | r2scan+rvv10 (spin) | 500 | K4Pb4O8 | 17.769 | 14 | −323.57803 |  | 0.0906 |
| VASP | r2scan+rvv10 | 600 | K4Pb4O8 | 17.159 | 7 | −323.61507 | 0.102 | 0.0186 |
| VASP | r2scan+rvv10 | 600 | K4Pb4O8 | 17.159 | 42 | −323.62171 | 0.092 | 0.0214 |
| VASP | r2scan+rvv10 (spin) | 500 | K6Pb8Au2 | 38.311 | 5 | −597.42528 |  | 0.0720 |
| VASP | r2scan+rvv10 | 600 | K6Pb8Au2 | 36.824 | 5 | −597.51207 | 0.018 | 0.0050 |
| VASP | r2scan+rvv10 | 600 | K6Pb8Au2 | 36.824 | 22 | −597.56128 | −0.069 | 0.0380 |
| VASP | r2scan+rvv10 | 600 | K6Pb8Au2 | 36.824 | 12 | −597.55087 | −0.049 | 0.0264 |
| VASP | r2scan+rvv10 (spin) | 500 | Au2K2Pb4 | 31.536 | 10 | −339.53145 |  | 0.2803 |
| VASP | r2scan+rvv10 | 600 | Au2K2Pb4 | 28.895 | 12 | −339.75504 | −0.001 | 0.0083 |
| VASP | r2scan+rvv10 | 600 | Au2K2Pb4 | 28.912 | 12 | −339.75496 | 0.014 | 0.0030 |
| VASP | r2scan+rvv10 | 600 | Au2K2Pb4 | 28.912 | 52 | −339.75727 | 0.083 | 0.0672 |
| VASP | r2scan+rvv10 (spin) | 500 | Ag3Au1 | 17.578 | 10 | −105.77541 |  | 0.0000 |
| VASP | r2scan+rvv10 | 600 | Ag3Au1 | 17.042 | 10 | −105.95001 | −0.041 | 0.0000 |
| VASP | r2scan+rvv10 (spin) | 500 | Ag3Au1 | 17.042 | 28 | −105.88995 |  | 0.0000 |
| VASP | r2scan+rvv10 | 500 | Ag3Au1 | 17.042 | 28 | −105.88995 |  | 0.0000 |
| VASP | r2scan+rvv10 | 600 | Ag3Au1 | 17.042 | 70 | −105.95686 | −0.148 | 0.0000 |
| VASP | r2scan+rvv10 (spin) | 500 | K2Pb12Au8 | 27.842 | 4 | −1081.27762 |  | 0.3411 |
| VASP | r2scan+rvv10 | 600 | K2Pb12Au8 | 26.949 | 6 | −1082.12096 | 0.025 | 0.0043 |
| VASP | r2scan+rvv10 (spin) | 500 | K2Pb12Au8 | 26.949 | 15 | −1082.01290 |  | 0.0829 |
| VASP | r2scan+rvv10 | 500 | K2Pb12Au8 | 26.949 | 15 | −1082.01288 |  | 0.0821 |
| VASP | r2scan+rvv10 | 600 | K2Pb12Au8 | 26.949 | 26 | −1082.13083 | 0.130 | 0.0471 |
| VASP | r2scan+rvv10 (spin) | 500 | K5Pb24 | 33.814 | 3 | −1378.19131 |  | 0.1148 |
| VASP | r2scan+rvv10 | 600 | K5Pb24 | 32.551 | 3 | −1378.49273 | 0.031 | 0.0049 |
| VASP | r2scan+rvv10 | 600 | K5Pb24 | 32.551 | 8 | −1378.79103 | −0.064 | 0.0985 |
| VASP | r2scan+rvv10 (spin) | 500 | Au2K1Pb2 | 30.117 | 14 | −219.25957 |  | 0.2048 |
| VASP | r2scan+rvv10 | 600 | Au2K1Pb2 | 28.328 | 21 | −219.37589 | −0.025 | 0.0108 |
| VASP | r2scan+rvv10 | 600 | Au2K1Pb2 | 28.291 | 21 | −219.37623 | 0.025 | 0.0098 |
| VASP | r2scan+rvv10 (spin) | 500 | Au2K1Pb2 | 28.291 | 58 | −219.30731 |  | 0.0954 |
| VASP | r2scan+rvv10 | 500 | Au2K1Pb2 | 28.291 | 58 | −219.30731 |  | 0.0977 |
| VASP | r2scan+rvv10 | 600 | Au2K1Pb2 | 28.291 | 104 | −219.31758 | 0.244 | 0.1080 |
